# Searches of neighbouring compositions: K2Na2Ca10Ag3HgCl28

DFT here is VASP in r²SCAN+rVV10. “The potential” is a learned interatomic potential.

KHgCl3, as DFT relaxed it:
Pnma; a 12.698, b 4.179, c 10.227, α 90.0, β 90.0, γ 90.0
K 4c 0.818 0.750 0.491
Hg 4c 0.488 0.250 0.320
Cl 4c 0.054 0.750 0.342
Cl 4c 0.688 0.750 0.763
Cl 4c 0.120 0.250 0.012
K has 8 Cl at 3.13–3.36 Å; Hg has 4 Cl at 2.39–2.79 Å.

The relaxation of KHgCl3 on the coarser k-mesh, printed by the script:
step   energy/eV  volume/Å³  force/(eV/Å)  pressure/GPa  cycles
   1  -324.97363    541.208        0.2536         0.791       9
   2  -324.97069    552.102        0.2478         0.491      11
   3  -325.01438    545.196         0.029         0.112      15
   4  -325.01461    542.674        0.0154         0.135      22

VASP's OSZICAR for KHgCl3, on the final 6×3×2 k-mesh:
       N       E                     dE             d eps       ncg     rms          rms(c)
DAV:   1    -0.325022101426E+03   -0.32502E+03   -0.39703E+00  5240   0.119E+01    0.287E+00
DAV:   2    -0.325015774842E+03    0.63266E-02   -0.31841E-01  6592   0.352E+00    0.237E+00
DAV:   3    -0.325014819193E+03    0.95565E-03   -0.33395E-02  6600   0.103E+00    0.150E+00
DAV:   4    -0.325015926580E+03   -0.11074E-02   -0.59004E-03  6560   0.314E-01    0.507E-01
DAV:   5    -0.325016158995E+03   -0.23241E-03   -0.19178E-03  6112   0.281E-01    0.245E-01
DAV:   6    -0.325016172043E+03   -0.13049E-04   -0.25058E-04  6248   0.789E-02    0.134E-01
DAV:   7    -0.325016145199E+03    0.26844E-04   -0.12629E-04  5432   0.533E-02    0.986E-02
DAV:   8    -0.325016145728E+03   -0.52896E-06   -0.29610E-05  4440   0.326E-02
   1 F= -.32501615E+03 E0= -.32501615E+03  d E =-.140268E-38

NaCaCl3, as DFT relaxed it:
Cmcm; a 4.114, b 16.438, c 7.190, α 90.0, β 90.0, γ 90.0
Na 4b 0.500 0.000 0.500
Ca 4c 0.000 0.805 0.250
Cl 8f 0.500 0.832 0.504
Cl 4c 0.500 0.525 0.750
Na has 6 Cl at 2.76 Å; Ca has 7 Cl at 2.79–2.87 Å.

The relaxation of NaCaCl3 on the coarser k-mesh, printed by the script:
step  energy/eV  volume/Å³  force/(eV/Å)  pressure/GPa  cycles
   1  -89.64925    245.308        0.0481        -0.057      12
   2  -89.64807    240.434        0.0508          0.54      11
   3  -89.65265    243.099        0.0015         0.084      14

VASP's OSZICAR for NaCaCl3, on the final 6×3×3 k-mesh:
       N       E                     dE             d eps       ncg     rms          rms(c)
DAV:   1    -0.897343243593E+02   -0.89734E+02   -0.21238E+00  3120   0.104E+01    0.325E+00
DAV:   2    -0.896722238922E+02    0.62100E-01   -0.15141E-01  3336   0.339E+00    0.107E+00
DAV:   3    -0.896550162814E+02    0.17208E-01   -0.47241E-02  3232   0.118E+00    0.881E-01
DAV:   4    -0.896542340693E+02    0.78221E-03   -0.38409E-03  3296   0.423E-01    0.272E-01
DAV:   5    -0.896533940653E+02    0.84000E-03   -0.21488E-03  3272   0.286E-01    0.111E-01
DAV:   6    -0.896533858474E+02    0.82179E-05   -0.21014E-04  2856   0.920E-02    0.780E-02
DAV:   7    -0.896533348120E+02    0.51035E-04   -0.54333E-05  3144   0.426E-02    0.174E-02
DAV:   8    -0.896533144808E+02    0.20331E-04   -0.14249E-05  2984   0.252E-02    0.184E-02
DAV:   9    -0.896533046683E+02    0.98125E-05   -0.80039E-06  1936   0.139E-02    0.545E-03
DAV:  10    -0.896533009759E+02    0.36924E-05   -0.94078E-07  1424   0.998E-03    0.190E-03
DAV:  11    -0.896532981422E+02    0.28337E-05   -0.55506E-07  1416   0.855E-03
   1 F= -.89653298E+02 E0= -.89653298E+02  d E =-.320968E-11

NaAgCl2, as DFT relaxed it:
P4/nmm (origin choice 1); a 3.910, b 3.910, c 22.073, α 90.0, β 90.0, γ 90.0
Na 2c 0.500 0.000 0.310
Na 2c 0.000 0.500 0.437
Ag 2c 0.500 0.000 0.814
Ag 2c 0.000 0.500 0.939
Cl 2c 0.000 0.500 0.814
Cl 2c 0.500 0.000 0.938
Cl 2c 0.000 0.500 0.311
Cl 2c 0.500 0.000 0.437
Na has 6 Cl at 2.75–2.79 Å; Ag has 6 Cl at 2.73–2.76 Å.

The relaxation of NaAgCl2 on the coarser k-mesh, printed by the script:
step   energy/eV  volume/Å³  force/(eV/Å)  pressure/GPa  cycles
   1  -156.51512    339.148        0.0175        -0.082      11
   2  -156.50601     332.41        0.0233          0.76      12
   3  -156.51724    337.495        0.0047         0.098      17

VASP's OSZICAR for NaAgCl2, on the final 6×6×1 k-mesh:
       N       E                     dE             d eps       ncg     rms          rms(c)
DAV:   1    -0.156554456134E+03   -0.15655E+03   -0.39524E+00  2616   0.114E+01    0.264E+00
DAV:   2    -0.156532920192E+03    0.21536E-01   -0.25523E-01  3344   0.602E+00    0.170E+00
DAV:   3    -0.156533185431E+03   -0.26524E-03   -0.56026E-02  3336   0.163E+00    0.475E-01
DAV:   4    -0.156532054412E+03    0.11310E-02   -0.11782E-02  3272   0.124E+00    0.134E-01
DAV:   5    -0.156531676880E+03    0.37753E-03   -0.11243E-03  3208   0.312E-01    0.443E-02
DAV:   6    -0.156531500409E+03    0.17647E-03   -0.16209E-04  3072   0.112E-01    0.238E-02
DAV:   7    -0.156531447931E+03    0.52478E-04   -0.35632E-05  2824   0.528E-02    0.530E-03
DAV:   8    -0.156531427647E+03    0.20284E-04   -0.18643E-06  1504   0.199E-02    0.296E-03
DAV:   9    -0.156531416807E+03    0.10840E-04   -0.10998E-06  1488   0.122E-02    0.111E-03
DAV:  10    -0.156531411351E+03    0.54560E-05   -0.98904E-07  1392   0.906E-03    0.679E-04
DAV:  11    -0.156531409847E+03    0.15041E-05   -0.53394E-07  1376   0.789E-03
   1 F= -.15653141E+03 E0= -.15653141E+03  d E =-.607867E-14

KAgCl2, as DFT relaxed it:
Pnma; a 7.218, b 4.098, c 13.798, α 90.0, β 90.0, γ 90.0
K 4c 0.114 0.250 0.142
Ag 4c 0.592 0.750 0.107
Cl 4c 0.238 0.250 0.484
Cl 4c 0.132 0.250 0.749
K has 7 Cl at 3.10–3.21 Å; Ag has 5 Cl at 2.55–2.93 Å.

The relaxation of KAgCl2 on the coarser k-mesh, printed by the script:
step   energy/eV  volume/Å³  force/(eV/Å)  pressure/GPa  cycles
   1  -176.98724    411.704         0.045         0.006      11
   2  -176.98403    403.525        0.0458         0.603      12
   3  -176.99694    409.427        0.0103          0.04      13
   4  -176.99686    408.146        0.0153         0.097      14

VASP's OSZICAR for KAgCl2, on the final 6×3×2 k-mesh:
       N       E                     dE             d eps       ncg     rms          rms(c)
DAV:   1    -0.176987687609E+03   -0.17699E+03   -0.41991E+00  4160   0.124E+01    0.235E+00
DAV:   2    -0.177003020552E+03   -0.15333E-01   -0.34021E-01  5632   0.367E+00    0.190E+00
DAV:   3    -0.176999519972E+03    0.35006E-02   -0.20484E-02  6056   0.115E+00    0.115E+00
DAV:   4    -0.176999365308E+03    0.15466E-03   -0.12951E-02  6000   0.755E-01    0.218E-01
DAV:   5    -0.176999531822E+03   -0.16651E-03   -0.41539E-03  5296   0.561E-01    0.168E-01
DAV:   6    -0.176999501716E+03    0.30105E-04   -0.42107E-04  5800   0.110E-01    0.803E-02
DAV:   7    -0.176999492460E+03    0.92566E-05   -0.17209E-04  4656   0.129E-01    0.300E-02
DAV:   8    -0.176999503440E+03   -0.10980E-04   -0.68386E-06  2680   0.493E-02    0.949E-03
DAV:   9    -0.176999508614E+03   -0.51740E-05   -0.17305E-05  3136   0.193E-02    0.939E-03
DAV:  10    -0.176999506814E+03    0.17993E-05   -0.20684E-06  2184   0.204E-02
   1 F= -.17699951E+03 E0= -.17699951E+03  d E =-.485964E-40

CaCl2, as DFT relaxed it:
Pnnm; a 6.161, b 6.456, c 4.121, α 90.0, β 90.0, γ 90.0
Ca 2a 0.500 0.500 0.500
Cl 4g 0.763 0.160 0.500
Ca has 6 Cl at 2.73 Å.

The relaxation of CaCl2 on the coarser k-mesh, printed by the script:
step  energy/eV  volume/Å³  force/(eV/Å)  pressure/GPa  cycles
   1  -63.01121    170.671         0.012        -0.782       7
   2  -63.02443    167.278        0.0169        -0.189      11
   3  -63.03376    164.057        0.0094         0.109      13
   4  -63.03354    163.369        0.0128         0.035      13
   5  -63.03417     163.93         0.003         0.063      11

VASP's OSZICAR for CaCl2, on the final 6×4×4 k-mesh:
       N       E                     dE             d eps       ncg     rms          rms(c)
DAV:   1    -0.630668397436E+02   -0.63067E+02   -0.16824E+00  3200   0.729E+00    0.218E+00
DAV:   2    -0.630387313051E+02    0.28108E-01   -0.82906E-02  4664   0.275E+00    0.175E+00
DAV:   3    -0.630351208942E+02    0.36104E-02   -0.39274E-02  4520   0.748E-01    0.305E-01
DAV:   4    -0.630346418425E+02    0.47905E-03   -0.43677E-03  4488   0.395E-01    0.359E-01
DAV:   5    -0.630346811874E+02   -0.39345E-04   -0.29889E-04  4872   0.105E-01    0.239E-01
DAV:   6    -0.630346285138E+02    0.52674E-04   -0.25118E-04  4088   0.663E-02    0.275E-02
DAV:   7    -0.630346291738E+02   -0.66007E-06   -0.11688E-05  3464   0.208E-02
   1 F= -.63034629E+02 E0= -.63034629E+02  d E =-.246744E-30

KHg5Cl11, as DFT relaxed it:
C2/m; a 11.552, b 13.876, c 6.419, α 90.0, β 118.0, γ 90.0
K 2a 0.000 0.000 0.000
Hg 8j 0.185 0.170 0.688
Hg 2b 0.500 0.000 0.000
Cl 4i 0.651 0.000 0.397
Cl 8j 0.424 0.278 0.706
Cl 2c 0.000 0.000 0.500
Cl 8j 0.708 0.877 0.918
K has 10 Cl at 3.21–3.59 Å; Hg has 2 Cl at 2.32–2.34 Å.

The relaxation of KHg5Cl11 on the coarser k-mesh, printed by the script:
step   energy/eV  volume/Å³  force/(eV/Å)  pressure/GPa  cycles
   1  -331.84301     484.56        0.0582        -0.828       8
   2  -331.88877    474.932        0.0554        -0.593      13
   3   -331.9325    459.361        0.0291        -0.092      13
   4  -331.93514    453.751        0.0115         0.116      11
   5   -331.9355     454.35        0.0041         0.104      12

VASP's OSZICAR for KHg5Cl11, on the final 4×3×3 k-mesh:
       N       E                     dE             d eps       ncg     rms          rms(c)
DAV:   1    -0.331942532307E+03   -0.33194E+03   -0.36690E+00  4204   0.124E+01    0.334E+00
DAV:   2    -0.331933902554E+03    0.86298E-02   -0.22143E-01  5440   0.344E+00    0.229E+00
DAV:   3    -0.331936670967E+03   -0.27684E-02   -0.36776E-02  4860   0.126E+00    0.722E-01
DAV:   4    -0.331936563068E+03    0.10790E-03   -0.49507E-03  5176   0.701E-01    0.441E-01
DAV:   5    -0.331936728780E+03   -0.16571E-03   -0.11136E-03  4368   0.127E-01    0.129E-01
DAV:   6    -0.331936671713E+03    0.57067E-04   -0.25675E-04  4880   0.169E-01    0.478E-02
DAV:   7    -0.331936677504E+03   -0.57910E-05   -0.64207E-05  4264   0.347E-02    0.353E-02
DAV:   8    -0.331936677738E+03   -0.23393E-06   -0.27619E-06  2208   0.174E-02
   1 F= -.33193668E+03 E0= -.33193668E+03  d E =-.664137E-72

K2HgCl4, as DFT relaxed it:
Pbam; a 7.696, b 11.732, c 4.374, α 90.0, β 90.0, γ 90.0
K 4g 0.908 0.320 0.000
Hg 2b 0.500 0.500 0.500
Cl 4g 0.271 0.441 0.000
Cl 4h 0.622 0.306 0.500
K has 7 Cl at 3.11–3.24 Å; Hg has 6 Cl at 2.46–2.89 Å.

The relaxation of K2HgCl4 on the coarser k-mesh, printed by the script:
step   energy/eV  volume/Å³  force/(eV/Å)  pressure/GPa  cycles
   1    -199.372    410.486        0.0553        -0.732       8
   2  -199.40351    402.328        0.0533        -0.337      12
   3  -199.41858    393.256        0.0148         0.187      13
   4  -199.41924    394.924        0.0019         0.057      13

VASP's OSZICAR for K2HgCl4, on the final 5×3×2 k-mesh:
       N       E                     dE             d eps       ncg     rms          rms(c)
DAV:   1    -0.199436298145E+03   -0.19944E+03   -0.27255E+00  2512   0.108E+01    0.263E+00
DAV:   2    -0.199421015979E+03    0.15282E-01   -0.26734E-01  3448   0.391E+00    0.193E+00
DAV:   3    -0.199419200065E+03    0.18159E-02   -0.32539E-02  3456   0.991E-01    0.110E+00
DAV:   4    -0.199420503111E+03   -0.13030E-02   -0.98132E-03  3416   0.580E-01    0.186E-01
DAV:   5    -0.199420353116E+03    0.15000E-03   -0.99680E-04  3320   0.215E-01    0.118E-01
DAV:   6    -0.199420333155E+03    0.19961E-04   -0.18780E-04  3464   0.643E-02    0.600E-02
DAV:   7    -0.199420340743E+03   -0.75880E-05   -0.23698E-05  2520   0.280E-02    0.147E-02
DAV:   8    -0.199420340336E+03    0.40766E-06   -0.29884E-06  1832   0.145E-02
   1 F= -.19942034E+03 E0= -.19942034E+03  d E =-.300225E-22

AgCl, as DFT relaxed it:
Fm-3m; a 5.501, b 5.501, c 5.501, α 90.0, β 90.0, γ 90.0
Ag 4a 0.000 0.000 0.000
Cl 4b 0.500 0.000 0.000
Ag has 6 Cl at 2.75 Å.

The relaxation of AgCl on the coarser k-mesh, printed by the script:
step  energy/eV  volume/Å³  force/(eV/Å)  pressure/GPa  cycles
   1  -25.82283     42.888             0        -1.427       8
   2  -25.82828     42.036             0        -0.418      12
   3   -25.8289     41.613             0         0.152      11

VASP's OSZICAR for AgCl, on the final 7×7×7 k-mesh:
       N       E                     dE             d eps       ncg     rms          rms(c)
DAV:   1    -0.258388768787E+02   -0.25839E+02   -0.69300E-01  1616   0.733E+00    0.960E-01
DAV:   2    -0.258319063054E+02    0.69706E-02   -0.34863E-02  1920   0.233E+00    0.648E-01
DAV:   3    -0.258307512087E+02    0.11551E-02   -0.31037E-03  1952   0.574E-01    0.261E-01
DAV:   4    -0.258305816502E+02    0.16956E-03   -0.91030E-04  1888   0.461E-01    0.364E-02
DAV:   5    -0.258305671377E+02    0.14513E-04   -0.91338E-05  1968   0.148E-01    0.170E-02
DAV:   6    -0.258305713266E+02   -0.41889E-05   -0.65611E-06  1952   0.157E-02    0.820E-03
DAV:   7    -0.258305730485E+02   -0.17219E-05   -0.80796E-07  1744   0.570E-03    0.143E-03
DAV:   8    -0.258305730592E+02   -0.10723E-07   -0.10670E-07  1184   0.411E-03
   1 F= -.25830573E+02 E0= -.25830573E+02  d E =-.128931E-15

KCl, as DFT relaxed it:
Fm-3m; a 6.230, b 6.230, c 6.230, α 90.0, β 90.0, γ 90.0
K 4a 0.000 0.000 0.000
Cl 4b 0.500 0.000 0.000
K has 6 Cl at 3.12 Å.

The relaxation of KCl on the coarser k-mesh, printed by the script:
step  energy/eV  volume/Å³  force/(eV/Å)  pressure/GPa  cycles
   1  -18.44828     62.016             0        -0.448       6
   2   -18.4506     60.784             0        -0.057      10
   3  -18.45068     60.462             0         0.049      10

VASP's OSZICAR for KCl, on the final 7×7×7 k-mesh:
       N       E                     dE             d eps       ncg     rms          rms(c)
DAV:   1    -0.184499511703E+02   -0.18450E+02   -0.32087E-01  1280   0.296E+00    0.924E-01
DAV:   2    -0.184501087749E+02   -0.15760E-03   -0.35382E-03  1952   0.303E-01    0.550E-01
DAV:   3    -0.184506672921E+02   -0.55852E-03   -0.67349E-04  1728   0.141E-01    0.172E-01
DAV:   4    -0.184506794863E+02   -0.12194E-04   -0.27943E-05  2016   0.329E-02    0.775E-02
DAV:   5    -0.184507012109E+02   -0.21725E-04   -0.15100E-05  1360   0.207E-02    0.445E-03
DAV:   6    -0.184507010200E+02    0.19093E-06   -0.23331E-07  2128   0.268E-03
   1 F= -.18450701E+02 E0= -.18450701E+02  d E =-.575341E-32

Ca6Cl13, as DFT relaxed it:
P-1; a 6.562, b 6.857, c 20.939, α 82.2, β 81.0, γ 90.0
Ca 2i 0.600 0.348 0.743
Ca 2i 0.762 0.493 0.419
Ca 2i 0.845 0.153 0.257
Ca 2i 0.927 0.624 0.092
Ca 2i 0.519 0.876 0.908
Ca 2i 0.680 0.007 0.581
Cl 2i 0.267 0.110 0.988
Cl 2i 0.754 0.216 0.859
Cl 2i 0.283 0.102 0.824
Cl 2i 0.808 0.022 0.708
Cl 2i 0.360 0.179 0.661
Cl 2i 0.862 0.369 0.566
Cl 2i 0.439 0.250 0.500
Cl 2i 0.928 0.129 0.433
Cl 2i 0.522 0.322 0.339
Cl 2i 0.017 0.478 0.292
Cl 2i 0.607 0.398 0.175
Cl 2i 0.113 0.284 0.141
Cl 2i 0.755 0.390 0.011
Ca has 7 or 8 Cl at 2.72–3.25 Å.

The relaxation of Ca6Cl13 on the coarser k-mesh, printed by the script:
step   energy/eV  volume/Å³  force/(eV/Å)  pressure/GPa  cycles
   1  -387.72526   1000.233        0.2959        -0.959      20
   2  -387.80234    980.346        0.2397        -0.488      17
   3  -387.96139    967.991        0.1829        -0.138      32
   4  -388.03201    955.678        0.0954         0.122      35
   5   -388.0924    943.758        0.1129         0.373      17
   6   -388.1265    933.594         0.146         0.572      16
   7  -388.14277    937.715        0.1895         0.373      14
   8  -388.19228    935.681          0.16         0.296      13
   9  -388.26018    933.979        0.1524         0.046      15
  10  -388.30962    930.385         0.198        -0.107      15
  11   -388.3409    927.675        0.2167        -0.219      16
  12  -388.39289    927.469        0.1531        -0.204      13
  13  -388.42933    921.704        0.1641        -0.017      14
  14  -388.44092    921.254        0.1063         0.076      16
  15  -388.45495    919.952        0.0523         0.065      13
  16  -388.45605    921.733        0.0346         0.022      14

VASP's OSZICAR for Ca6Cl13, on the final 5×5×2 k-mesh:
       N       E                     dE             d eps       ncg     rms          rms(c)
DAV:   1     0.483983121980E+04    0.48398E+04   -0.13373E+05 10192   0.160E+03
DAV:   2     0.490009238818E+03   -0.43498E+04   -0.41303E+04 15232   0.707E+02
DAV:   3    -0.429126445221E+03   -0.91914E+03   -0.90203E+03 16408   0.362E+02
DAV:   4    -0.501303422966E+03   -0.72177E+02   -0.71596E+02 17544   0.135E+02
DAV:   5    -0.503872459962E+03   -0.25690E+01   -0.25604E+01 17712   0.290E+01
DAV:   6    -0.503988219975E+03   -0.11576E+00   -0.11560E+00 17528   0.664E+00    0.323E+01
DAV:   7    -0.403262690771E+03    0.10073E+03   -0.15745E+01 14512   0.150E+01    0.285E+01
DAV:   8    -0.393361775223E+03    0.99009E+01   -0.96936E+00 17944   0.105E+01    0.275E+01
DAV:   9    -0.387994210029E+03    0.53676E+01   -0.26355E+01 16256   0.138E+01    0.260E+01
DAV:  10    -0.388242701213E+03   -0.24849E+00   -0.26650E+00 16440   0.848E+00    0.213E+01
DAV:  11    -0.388370883519E+03   -0.12818E+00   -0.18145E+00 17448   0.379E+00    0.135E+01
DAV:  12    -0.388808227382E+03   -0.43734E+00   -0.10365E+00 17128   0.275E+00    0.555E+00
DAV:  13    -0.388535785811E+03    0.27244E+00   -0.13215E+00 16352   0.352E+00    0.281E+00
DAV:  14    -0.388541476420E+03   -0.56906E-02   -0.21886E-01 17152   0.148E+00    0.263E+00
DAV:  15    -0.388521526151E+03    0.19950E-01   -0.78046E-02 18248   0.663E-01    0.216E+00
DAV:  16    -0.388499730976E+03    0.21795E-01   -0.98012E-02 16864   0.553E-01    0.172E+00
DAV:  17    -0.388489299897E+03    0.10431E-01   -0.45251E-02 16256   0.412E-01    0.143E+00
DAV:  18    -0.388484917304E+03    0.43826E-02   -0.13494E-02 13896   0.257E-01    0.100E+00
DAV:  19    -0.388479923276E+03    0.49940E-02   -0.18724E-02 15536   0.246E-01    0.685E-01
DAV:  20    -0.388479473345E+03    0.44993E-03   -0.27108E-03 16240   0.168E-01    0.537E-01
DAV:  21    -0.388477948052E+03    0.15253E-02   -0.33043E-03 14952   0.120E-01    0.430E-01
DAV:  22    -0.388477099951E+03    0.84810E-03   -0.21288E-03 15584   0.915E-02    0.290E-01
DAV:  23    -0.388477036520E+03    0.63431E-04   -0.24864E-03 14528   0.109E-01    0.185E-01
DAV:  24    -0.388476778204E+03    0.25832E-03   -0.93109E-04 13912   0.827E-02    0.111E-01
DAV:  25    -0.388476784971E+03   -0.67669E-05   -0.37935E-04 13448   0.464E-02    0.805E-02
DAV:  26    -0.388476784635E+03    0.33532E-06   -0.43940E-05 10152   0.245E-02
   1 F= -.38847678E+03 E0= -.38843224E+03  d E =-.890809E-01

Ca, as DFT relaxed it:
Fm-3m; a 5.540, b 5.540, c 5.540, α 90.0, β 90.0, γ 90.0
Ca 4a 0.000 0.000 0.000
Ca has 12 neighbours at 3.92 Å.

The relaxation of Ca on the coarser k-mesh, printed by the script:
step  energy/eV  volume/Å³  force/(eV/Å)  pressure/GPa  cycles
   1  -11.69644     43.361             0        -0.329       8
   2  -11.69706       42.5             0         0.039      10

VASP's OSZICAR for Ca, on the final 10×10×10 k-mesh:
       N       E                     dE             d eps       ncg     rms          rms(c)
DAV:   1    -0.116926564122E+02   -0.11693E+02   -0.26499E-01  3008   0.199E+00    0.613E-01
DAV:   2    -0.116928540789E+02   -0.19767E-03   -0.25283E-03  5008   0.209E-01    0.352E-01
DAV:   3    -0.116931416152E+02   -0.28754E-03   -0.12195E-03  4160   0.133E-01    0.541E-02
DAV:   4    -0.116931811508E+02   -0.39536E-04   -0.37034E-05  4144   0.332E-02    0.477E-02
DAV:   5    -0.116931852476E+02   -0.40968E-05   -0.11284E-06  3616   0.391E-03    0.356E-02
DAV:   6    -0.116931873267E+02   -0.20792E-05   -0.18763E-06  3936   0.627E-03    0.343E-03
DAV:   7    -0.116931873942E+02   -0.67446E-07   -0.11962E-08  2768   0.513E-04
   1 F= -.11693187E+02 E0= -.11690752E+02  d E =-.487034E-02

KCa2Cl5, as DFT relaxed it:
P21/c; a 8.476, b 7.584, c 12.051, α 90.0, β 90.3, γ 90.0
K 4e 0.508 0.448 0.833
Ca 4e 0.001 0.476 0.822
Ca 4e 0.249 0.066 0.006
Cl 4e 0.962 0.340 0.599
Cl 4e 0.212 0.455 0.002
Cl 4e 0.535 0.325 0.581
Cl 4e 0.228 0.187 0.785
Cl 4e 0.784 0.165 0.816
K has 9 Cl at 3.07–3.64 Å; Ca has 7 or 8 Cl at 2.71–2.99 Å.

The relaxation of KCa2Cl5 on the coarser k-mesh, printed by the script:
step   energy/eV  volume/Å³  force/(eV/Å)  pressure/GPa  cycles
   1  -326.84747     798.56        0.0332         -0.83       8
   2  -326.91114    782.692         0.037         -0.22      10
   3  -326.92038    774.643         0.019         0.096      10

VASP's OSZICAR for KCa2Cl5, on the final 3×3×2 k-mesh:
       N       E                     dE             d eps       ncg     rms          rms(c)
DAV:   1    -0.326921367668E+03   -0.32692E+03   -0.63860E+00  3232   0.102E+01    0.360E+00
DAV:   2    -0.326943047666E+03   -0.21680E-01   -0.57046E-01  4728   0.386E+00    0.270E+00
DAV:   3    -0.326934133135E+03    0.89145E-02   -0.35206E-02  4792   0.892E-01    0.184E+00
DAV:   4    -0.326932790381E+03    0.13428E-02   -0.12165E-02  4776   0.377E-01    0.523E-01
DAV:   5    -0.326932978381E+03   -0.18800E-03   -0.12857E-03  4568   0.157E-01    0.210E-01
DAV:   6    -0.326933011622E+03   -0.33242E-04   -0.13069E-04  3952   0.454E-02    0.629E-02
DAV:   7    -0.326933010531E+03    0.10909E-05   -0.26824E-05  2576   0.306E-02
   1 F= -.32693301E+03 E0= -.32693301E+03  d E =-.795844E-14

K2CaCl4, as DFT relaxed it:
Pbam; a 7.648, b 12.443, c 4.236, α 90.0, β 90.0, γ 90.0
K 4h 0.921 0.820 0.500
Ca 2c 0.000 0.500 0.000
Cl 4g 0.633 0.801 0.000
Cl 4h 0.777 0.550 0.500
K has 7 Cl at 3.06–3.54 Å; Ca has 6 Cl at 2.68–2.79 Å.

The relaxation of K2CaCl4 on the coarser k-mesh, printed by the script:
step   energy/eV  volume/Å³  force/(eV/Å)  pressure/GPa  cycles
   1  -137.17984    418.841        0.0108        -0.657       8
   2  -137.20873    410.516        0.0186        -0.263      10
   3  -137.22022    402.814        0.0191         0.102      11
   4  -137.22082    403.156        0.0062         0.071      11

VASP's OSZICAR for K2CaCl4, on the final 6×3×2 k-mesh:
       N       E                     dE             d eps       ncg     rms          rms(c)
DAV:   1    -0.137216850087E+03   -0.13722E+03   -0.24533E+00  3368   0.982E+00    0.237E+00
DAV:   2    -0.137221050903E+03   -0.42008E-02   -0.17177E-01  4008   0.291E+00    0.161E+00
DAV:   3    -0.137220719002E+03    0.33190E-03   -0.12205E-02  3976   0.709E-01    0.990E-01
DAV:   4    -0.137221532493E+03   -0.81349E-03   -0.56680E-03  4096   0.345E-01    0.278E-01
DAV:   5    -0.137221635158E+03   -0.10266E-03   -0.60564E-04  3816   0.143E-01    0.955E-02
DAV:   6    -0.137221635548E+03   -0.39050E-06   -0.13220E-04  3456   0.486E-02    0.354E-02
DAV:   7    -0.137221637560E+03   -0.20121E-05   -0.16857E-05  2752   0.248E-02
   1 F= -.13722164E+03 E0= -.13722164E+03  d E =-.440160E-12

The lowest states of the two searches for KCaCl3, in the potential:
group  atoms  Å³/atom  meV/atom
Cmcm      10    26.89       0.0
Cmcm      10    26.90       0.0
Pnma      20    27.87       1.1
Pnma      20    27.87       1.1
Ima2      30    28.16       7.8
Ima2      30    28.17       7.8
Cc        30    28.27       8.8
P-1       30    28.28       9.2
P-1       30    28.28       9.2
P21/m     60    28.19       9.6
Cmc21     60    28.18      10.2
Cmc21     60    28.18      10.2

The lowest of them:
Cmcm; a 4.025, b 13.275, c 10.065, α 90.0, β 90.0, γ 90.0
K 4c 0.000 0.253 0.750
Ca 4a 0.000 0.000 0.500
Cl 8f 0.500 0.134 0.944
Cl 4c 0.000 0.072 0.250
K has 8 Cl at 3.08–3.43 Å; Ca has 6 Cl at 2.69–2.74 Å.

The lowest states of the two searches for CaCl2, in the potential:
group  atoms  Å³/atom  meV/atom
Pbca      24    24.56       0.0
Pbca      24    24.56       0.0
Pnnm       6    27.40       1.7
Pnnm       6    27.39       1.7
P21/c     12    24.95       3.1
P21/c     12    24.95       3.1
Pnma      12    25.39       4.0
Pnma      12    25.38       4.0
Pc        24    24.83       4.3
Pc        24    24.82       4.3
Pca21     12    24.75       4.6
Pca21     12    24.75       4.6

The lowest of them:
Pbca; a 6.628, b 12.989, c 6.847, α 90.0, β 90.0, γ 90.0
Ca 8c 0.728 0.387 0.456
Cl 8c 0.501 0.029 0.263
Cl 8c 0.148 0.794 0.384
Ca has 7 Cl at 2.72–2.89 Å.

The lowest states of the two searches for NaCaCl3, in the potential:
group  atoms  Å³/atom  meV/atom
Cmcm      10    24.53       0.0
Cmcm      10    24.53       0.0
R-3       10    25.95       1.7
R-3       10    25.95       1.7
R3c       10    25.77       2.5
R3c       10    25.78       2.5
P1        30    24.56       3.8
R32       20    25.79       3.9
R32       20    25.79       3.9
R3        20    25.81       3.9
R3        20    25.81       3.9
P1        30    24.58       4.3

The lowest of them:
Cmcm; a 4.135, b 16.490, c 7.195, α 90.0, β 90.0, γ 90.0
Na 4b 0.500 0.000 0.500
Ca 4c 0.000 0.805 0.250
Cl 8f 0.500 0.832 0.503
Cl 4c 0.500 0.526 0.750
Na has 6 Cl at 2.77–2.78 Å; Ca has 7 Cl at 2.79–2.87 Å.

The lowest states of the two searches for NaAgCl2, in the potential:
group   atoms  Å³/atom  meV/atom
P4/nmm     16    21.20       0.0
P4/nmm     16    21.20       0.0
P2/m       32    21.20       0.0
Pm         24    21.20       1.1
P1         24    21.20       1.1
Pm         24    21.20       1.2
Cm         32    21.19       1.4
Cm         24    21.20       1.6
P-3m1      12    21.23       1.7
P4/mmm     12    21.20       1.7
P4/mmm     12    21.20       1.7
P1         32    21.19       1.7

The lowest of them:
P4/nmm (origin choice 1); a 3.913, b 3.913, c 22.149, α 90.0, β 90.0, γ 90.0
Na 2c 0.500 0.000 0.310
Na 2c 0.000 0.500 0.437
Ag 2c 0.500 0.000 0.814
Ag 2c 0.000 0.500 0.939
Cl 2c 0.000 0.500 0.815
Cl 2c 0.500 0.000 0.938
Cl 2c 0.000 0.500 0.311
Cl 2c 0.500 0.000 0.437
Na has 6 Cl at 2.77–2.81 Å; Ag has 6 Cl at 2.73–2.77 Å.

The lowest states of the two searches for KAgCl2, in the potential:
group  atoms  Å³/atom  meV/atom
Pnma      16    25.73       0.0
Pnma      16    25.73       0.0
C2/m       8    25.65       3.6
Pmc21     16    26.15       5.7
Pmc21     16    26.16       5.7
Pm        16    25.84       6.5
P-1       20    25.52       7.8
Cmc21      8    25.97       7.9
P1        20    26.13       8.1
Cm        16    26.06       8.5
Pm        32    25.98       8.7
Cm        16    25.86       8.9

The lowest of them:
Pnma; a 7.240, b 4.105, c 13.852, α 90.0, β 90.0, γ 90.0
K 4c 0.617 0.250 0.642
Ag 4c 0.105 0.750 0.606
Cl 4c 0.742 0.250 0.982
Cl 4c 0.621 0.250 0.245
K has 7 Cl at 3.10–3.21 Å; Ag has 4 Cl at 2.53–2.85 Å.

The lowest states of the two searches for KHgCl3, in the potential:
group  atoms  Å³/atom  meV/atom
Pnma      20    27.06       0.0
Pnma      20    27.05       0.0
Pnma      20    26.09       4.0
Pnma      20    26.09       4.0
P21/m     20    27.25       5.5
P21/m     20    27.24       5.5
P21/c     40    27.91       9.5
P21/m     10    28.29       9.7
P21/m     10    28.29       9.7
Pnma      20    27.36      10.0
Pnma      20    27.36      10.0
P-1       20    27.86      11.0

The lowest of them:
Pnma; a 12.690, b 4.172, c 10.222, α 90.0, β 90.0, γ 90.0
K 4c 0.817 0.750 0.488
Hg 4c 0.492 0.250 0.317
Cl 4c 0.055 0.750 0.342
Cl 4c 0.684 0.750 0.761
Cl 4c 0.120 0.250 0.016
K has 8 Cl at 3.12–3.38 Å; Hg has 4 Cl at 2.36–2.76 Å.

The lowest states of the two searches for CaHgCl4, in the potential:
group  atoms  Å³/atom  meV/atom
P1        24    27.23       0.0
P1        24    27.26       0.9
P1        24    27.15       2.8
P1        24    27.13       3.0
C2        18    27.45       4.0
P21/c     24    27.34       4.4
P1        18    27.48       4.4
Cm        12    27.48       4.5
P1        18    27.45       4.6
P1        18    27.50       4.9
P1        18    27.45       4.9
Cm        18    27.51       5.1

The lowest of them:
P1; a 4.080, b 6.301, c 25.515, α 94.6, β 91.9, γ 90.0
Ca 0.250 0.815 0.060
Ca 0.776 0.647 0.189
Ca 0.297 0.184 0.313
Ca 0.721 0.278 0.937
Hg 0.964 0.485 0.440
Hg 0.855 0.024 0.563
Hg 0.779 0.565 0.685
Hg 0.336 0.972 0.809
Cl 0.784 0.317 0.252
Cl 0.233 0.145 0.998
Cl 0.288 0.814 0.250
Cl 0.192 0.935 0.495
Cl 0.763 0.970 0.123
Cl 0.263 0.492 0.126
Cl 0.307 0.576 0.374
Cl 0.809 0.084 0.375
Cl 0.957 0.024 0.743
Cl 0.609 0.435 0.507
Cl 0.444 0.515 0.753
Cl 0.738 0.647 0.999
Cl 0.522 0.113 0.632
Cl 0.114 0.609 0.616
Cl 0.208 0.377 0.874
Cl 0.706 0.885 0.876
Ca has 6 Cl at 2.70–2.82 Å; Hg has 2 Cl at 2.29–2.33 Å.

The lowest states of the two searches for KNaCa5AgHgCl13, in the potential:
group  atoms  Å³/atom  meV/atom
Cm        22    26.84       0.0
P1        44    25.04       1.0
P1        22    25.54       1.2
Cm        22    26.04       2.0
P1        22    25.02       2.9
P1        44    27.15       3.8
P1        44    26.26       8.2
P1        44    26.26       8.3
P1        44    26.26       8.3
Pmn21     44    26.26       8.3
P1        44    26.16      10.2
P1        44    26.02      12.2

The lowest of them:
Cm; a 22.966, b 4.034, c 12.763, α 90.0, β 92.7, γ 90.0
K 2a 0.959 0.000 0.633
Na 2a 0.813 0.000 0.769
Ca 2a 0.624 0.500 0.814
Ca 2a 0.628 0.000 0.508
Ca 2a 0.957 0.000 0.301
Ca 2a 0.941 0.500 0.958
Ca 2a 0.802 0.500 0.415
Ag 2a 0.750 0.000 0.006
Hg 2a 0.722 0.500 0.153
Cl 2a 0.510 0.500 0.896
Cl 2a 0.894 0.500 0.762
Cl 2a 0.562 0.500 0.417
Cl 2a 0.841 0.000 0.277
Cl 2a 0.566 0.000 0.688
Cl 2a 0.746 0.500 0.854
Cl 2a 0.933 0.500 0.441
Cl 2a 0.711 0.000 0.369
Cl 2a 0.865 0.000 0.001
Cl 2a 0.683 0.500 0.613
Cl 2a 0.983 0.500 0.168
Cl 2a 0.822 0.000 0.557
Cl 2a 0.635 0.000 0.953
K has 8 Cl at 3.03–3.50 Å; Na has 6 Cl at 2.73–3.14 Å; Ca has 6 or 7 Cl at 2.66–3.02 Å; Ag has 4 Cl at 2.66–2.79 Å; Hg has 7 Cl at 3.44–3.88 Å.
